# Phonons of Y3Ti2H17 in DFT: Y2Ti3Pb3H30

Calculated with VASP (r²SCAN+rVV10) and phonopy.

## The displacements

| Run | Atom | Displacement (Å) | Energy above the undisplaced cell (meV) | Restoring force over displacement (eV/Å²) | Electronic steps |
| --- | --- | --- | --- | --- | --- |
| 1 | H 1 | −0.0120 0.0000 −0.0160 | 1.46 | 2.926 | 13 |
| 2 | H 1 | −0.0141 0.0141 0.0000 | 1.99 | 4.722 | 13 |
| 3 | H 5 | −0.0141 −0.0141 0.0000 | 1.12 | 5.293 | 13 |
| 4 | H 5 | −0.0141 0.0141 0.0000 | 0.99 | 4.878 | 13 |
| 5 | H 5 | −0.0120 0.0000 −0.0160 | 1.18 | 4.293 | 13 |
| 6 | H 7 | −0.0141 −0.0141 0.0000 | −0.52 | 3.502 | 13 |
| 7 | H 7 | −0.0141 0.0141 0.0000 | 0.88 | 5.215 | 13 |
| 8 | H 7 | −0.0120 0.0000 −0.0160 | 0.14 | 3.659 | 13 |
| 9 | H 13 | −0.0120 0.0000 −0.0160 | 2.44 | 4.857 | 13 |
| 10 | H 13 | −0.0141 0.0141 0.0000 | 1.45 | 1.622 | 13 |
| 11 | H 15 | −0.0141 −0.0141 0.0000 | 1.10 | 4.425 | 13 |
| 12 | H 15 | −0.0141 0.0141 0.0000 | 1.50 | 7.111 | 13 |
| 13 | H 15 | −0.0120 0.0000 −0.0160 | 0.23 | 2.320 | 13 |
| 14 | H 17 | −0.0120 0.0000 −0.0160 | 0.23 | 2.475 | 13 |
| 15 | Ti 69 | −0.0120 0.0000 −0.0160 | 6.22 | 29.364 | 13 |
| 16 | Ti 69 | −0.0141 0.0141 0.0000 | 6.99 | 24.207 | 13 |
| 17 | Y 77 | −0.0120 0.0000 −0.0160 | 2.13 | 9.604 | 13 |
| 18 | Y 77 | −0.0141 −0.0141 0.0000 | 3.07 | 7.200 | 12 |
| 19 | Y 81 | −0.0120 0.0000 −0.0160 | 2.48 | 11.735 | 13 |
| 20 | H 1 | 0.0120 0.0000 0.0160 | −0.01 | 2.992 | 13 |
| 21 | H 1 | 0.0141 −0.0141 0.0000 | 0.20 | 4.801 | 12 |
| 22 | H 5 | 0.0141 0.0141 0.0000 | 1.27 | 5.357 | 13 |
| 23 | H 5 | 0.0141 −0.0141 0.0000 | 1.23 | 4.891 | 13 |
| 24 | H 5 | 0.0120 0.0000 0.0160 | 0.84 | 4.465 | 13 |
| 25 | H 7 | 0.0141 0.0141 0.0000 | 2.16 | 3.370 | 13 |
| 26 | H 7 | 0.0141 −0.0141 0.0000 | 1.48 | 5.240 | 13 |
| 27 | H 7 | 0.0120 0.0000 0.0160 | 1.56 | 3.508 | 13 |
| 28 | H 13 | 0.0120 0.0000 0.0160 | −0.21 | 4.962 | 13 |
| 29 | H 13 | 0.0141 −0.0141 0.0000 | −0.52 | 1.615 | 13 |
| 30 | H 15 | 0.0141 0.0141 0.0000 | 0.95 | 4.519 | 13 |
| 31 | H 15 | 0.0141 −0.0141 0.0000 | 1.65 | 7.303 | 13 |
| 32 | H 15 | 0.0120 0.0000 0.0160 | 0.97 | 2.340 | 13 |
| 33 | H 17 | 0.0120 0.0000 0.0160 | 1.03 | 2.450 | 13 |
| 34 | Ti 69 | 0.0120 0.0000 0.0160 | 5.76 | 29.252 | 13 |
| 35 | Ti 69 | 0.0141 −0.0141 0.0000 | 3.06 | 24.648 | 13 |
| 36 | Y 77 | 0.0120 0.0000 0.0160 | 1.97 | 9.610 | 13 |
| 37 | Y 77 | 0.0141 0.0141 0.0000 | 0.09 | 7.234 | 12 |
| 38 | Y 81 | 0.0120 0.0000 0.0160 | 2.49 | 11.814 | 13 |

## The run that the report quotes

```
DAV:   7    -0.638891821083E+03   -0.10841E-02   -0.32921E-03   736   0.219E-01    0.110E+00
DAV:   8    -0.638891459878E+03    0.36120E-03   -0.31861E-04   800   0.167E-01    0.737E-01
DAV:   9    -0.638891404040E+03    0.55838E-04   -0.15012E-04   832   0.377E-02    0.530E-01
DAV:  10    -0.638891365453E+03    0.38588E-04   -0.26444E-05   704   0.243E-02    0.384E-01
DAV:  11    -0.638891326285E+03    0.39168E-04   -0.74808E-05   840   0.302E-02    0.132E-01
DAV:  12    -0.638891319088E+03    0.71966E-05   -0.19668E-05   680   0.242E-02    0.116E-02
DAV:  13    -0.638891320102E+03   -0.10131E-05   -0.45362E-06   464   0.136E-02
   1 F= -.63889132E+03 E0= -.63889132E+03  d E =-.221823E-11
```

```
  FREE ENERGIE OF THE ION-ELECTRON SYSTEM (eV)
  ---------------------------------------------------
  free  energy   TOTEN  =      -638.89132010 eV

  energy  without entropy=     -638.89132010  energy(sigma->0) =     -638.89132010
 POSITION                                       TOTAL-FORCE (eV/Angst)
 -----------------------------------------------------------------------------------
    -12.15857     -4.11898     -5.24074         0.031821     -0.031728      0.021109
    -12.15857      2.39204     -5.24074         0.033552     -0.033861      0.022276
     -8.90306     -5.64755     -3.42980         0.032039      0.031650     -0.022322
     -8.90306      0.86347     -3.42980         0.031223      0.032854     -0.022218
     -1.54240      0.16517     -1.65921        -0.007253      0.001232      0.016464
     -8.05342      0.16517     -1.65921        -0.006807      0.002247      0.016248
    -10.98209     -2.86300     -3.60138        -0.059191     -0.036673     -0.000745
    -10.98209      3.64802     -3.60138        -0.058056     -0.036682     -0.000499
     -7.37449     -2.39204     -5.24074        -0.072814      0.053156     -0.027630
    -13.88551     -2.39204     -5.24074        -0.032284      0.031950      0.021879
     -5.29547      0.39251     -5.06916         0.058221     -0.034785      0.000311
    -11.80649      0.39251     -5.06916         0.059492     -0.038120      0.000604
    -17.66314      1.38559     -8.26738         0.033072     -0.034481      0.056075
    -11.15212      1.38559     -8.26738         0.035029     -0.034843      0.057412
     -8.33614     -3.04796     -1.61567         0.000681      0.003461     -0.022592
     -8.33614      3.46306     -1.61567         0.000586      0.005188     -0.023193
     -6.51102      3.25551     -2.72546        -0.000106      0.000239     -0.024781
     -6.51102     -3.25551     -2.72546        -0.000188      0.000538     -0.023768
     -6.71857     -1.43039     -1.61567        -0.004506     -0.000618     -0.023093
     -6.71857      5.08063     -1.61567        -0.005560     -0.000727     -0.023597
     -9.97408     -1.82512     -7.05487        -0.106870     -0.034845     -0.038102
    -16.48510     -1.82512     -7.05487        -0.004295      0.000931      0.023819
    -16.07000      1.82512     -7.05487         0.002289     -0.001048      0.022562
     -9.55898      1.82512     -7.05487         0.002577      0.000920      0.023414
    -13.18721      4.96863     -7.01133        -0.047537     -0.001112     -0.037367
    -13.18721     -1.54240     -7.01133        -0.002513     -0.006832     -0.016727
    -12.85688     -4.96863     -7.01133         0.000577      0.004781     -0.015768
    -12.85688      1.54240     -7.01133         0.002137      0.007685     -0.016458
     -3.09035      1.71311     -1.65921         0.001789     -0.006850      0.016335
     -9.60137      1.71311     -1.65921         0.001828     -0.006377      0.016875
     -9.93170     -1.71311     -1.65921        -0.002381      0.006939      0.016013
     -3.42068     -1.71311     -1.65921        -0.001823      0.006932      0.016753
    -10.63000     -0.86347     -3.42980        -0.032404     -0.031596     -0.023540
     -4.11898     -0.86347     -3.42980        -0.032131     -0.032140     -0.021948
     -6.30347      1.43039     -1.61567         0.004319      0.000818     -0.023706
     -6.30347     -5.08063     -1.61567         0.004536      0.001469     -0.025172
    -14.45244      0.20755     -7.05487        -0.001092      0.004537      0.023778
     -7.94141      0.20755     -7.05487        -0.003732      0.016327     -0.008152
     -7.72658     -0.39251     -5.06916        -0.100235     -0.000823     -0.076883
    -14.23760     -0.39251     -5.06916        -0.058495      0.037298      0.000823
    -11.59165     -0.20755     -7.05487        -0.001440     -0.003639      0.022750
    -18.10267     -0.20755     -7.05487        -0.000672     -0.003960      0.022392
     -8.38094     -1.38559     -8.26738        -0.056292      0.029636     -0.031621
    -14.89196     -1.38559     -8.26738        -0.035160      0.035271      0.058283
     -5.12543      4.64110     -0.40316        -0.034819     -0.034913     -0.059063
     -5.12543     -1.86992     -0.40316        -0.034644     -0.035215     -0.057429
     -7.89661     -4.64110     -0.40316         0.035227      0.034670     -0.058608
     -7.89661      1.86992     -0.40316         0.034444      0.035141     -0.057929
    -11.47965     -0.16517     -1.65921         0.007065     -0.002588      0.015628
     -4.96863     -0.16517     -1.65921         0.006804     -0.002112      0.016288
    -16.27755      0.00000     -5.94508        -0.002298      0.001498      0.024594
     -9.76653     -0.00000     -5.94508        -0.016392      0.001963      0.014378
    -11.30893     -3.42068     -7.01133        -0.007353     -0.001925     -0.017003
    -11.30893      3.09035     -7.01133        -0.006938     -0.002652     -0.015536
    -14.73516      3.42068     -7.01133        -0.010882     -0.012356     -0.054222
    -14.73516     -3.09035     -7.01133         0.006876      0.002933     -0.016884
     -4.68590      3.04796     -1.61567        -0.000846     -0.004116     -0.023751
     -4.68590     -3.46306     -1.61567        -0.001196     -0.003613     -0.024465
     -8.55098     -3.64802     -3.60138         0.058060      0.036854     -0.001357
     -8.55098      2.86300     -3.60138         0.058157      0.037234     -0.001022
     -9.37402     -2.03995     -5.06916        -0.048878      0.066399     -0.042952
     -9.37402      4.47107     -5.06916        -0.037956      0.058578      0.000847
    -10.15904     -4.47107     -5.06916         0.036276     -0.059010      0.000147
    -10.15904      2.03995     -5.06916         0.037530     -0.060233      0.000685
    -13.41455      1.21556     -3.60138         0.036722      0.057989     -0.000857
     -6.90353      1.21556     -3.60138         0.036378      0.059241     -0.000480
    -12.62953     -1.21556     -3.60138        -0.036822     -0.058240     -0.002741
     -6.11851     -1.21556     -3.60138        -0.038204     -0.058004     -0.002259
     -8.39033     -1.38821     -6.44808         0.406853     -0.001327      0.441208
    -14.88934     -1.38821     -6.43208         0.070488     -0.071527     -0.040645
    -11.15474     -5.12281     -6.43208        -0.067247      0.067171     -0.035281
    -11.15474      1.38821     -6.43208        -0.069858      0.067647     -0.041454
     -7.89923     -4.64372     -2.23846        -0.069321     -0.068905      0.038985
     -7.89923      1.86730     -2.23846        -0.068524     -0.069299      0.039766
    -11.63383     -1.86730     -2.23846         0.071058      0.068364      0.038280
     -5.12281     -1.86730     -2.23846         0.069479      0.068504      0.037869
    -14.51711      1.76044     -5.50229         0.056438      0.063427     -0.031023
     -8.00609      1.76044     -5.50229         0.052842      0.041701     -0.030158
     -4.75058      1.49507     -3.16825         0.053321     -0.053031      0.035421
    -11.26160      1.49507     -3.16825         0.051952     -0.052789      0.034209
     -0.00000      0.00000      0.00000         0.010228      0.004437     -0.001315
     -6.51102      0.00000      0.00000        -0.000389     -0.000035     -0.000419
     -3.25551     -3.25551      0.00000        -0.011742     -0.023609     -0.020960
     -3.25551      3.25551      0.00000         0.000365     -0.000215     -0.000282
    -11.52697     -1.76044     -5.50229        -0.062652     -0.052029     -0.021760
    -11.52697      4.75058     -5.50229        -0.070723     -0.055199     -0.037392
     -8.27146     -1.49507     -3.16825        -0.048062      0.051511      0.000287
     -8.27146      5.01595     -3.16825        -0.052749      0.053358      0.032359
 -----------------------------------------------------------------------------------
    total drift:                               -0.000965     -0.000363      0.000870
```

## Frequencies at the wave vectors that the supercell holds, in THz

(0.500, 0.500, 0.500): 2.62 2.62 2.83 2.83 3.10 3.10 3.30 3.30 3.86 3.86 4.07 4.07 4.37 4.37 5.36 5.36 5.57 5.57 5.65 5.65 6.89 6.89 7.64 7.64 7.79 7.79 7.81 7.81 8.69 8.69 12.63 12.63 13.41 13.41 15.03 15.03 15.85 15.85 16.16 16.16 18.10 18.10 18.54 18.54 19.75 19.75 20.37 20.37 20.65 20.65 23.02 23.02 23.75 23.75 24.50 24.50 24.64 24.64 25.04 25.04 25.45 25.45 25.84 25.84 26.73 26.73 26.86 26.86 27.93 27.93 29.03 29.03 31.45 31.45 32.45 32.45 33.02 33.02 33.49 33.49 33.64 33.64 34.24 34.24 34.87 34.87 34.99 34.99 35.45 35.45 35.49 35.49 36.98 36.98 37.73 37.73 38.00 38.00 38.15 38.15 38.62 38.62 39.44 39.44 39.63 39.63 40.46 40.46 41.82 41.82 42.09 42.09 43.19 43.19 43.96 43.96 44.32 44.32 44.42 44.42 45.91 45.91 46.60 46.60 46.81 46.81 48.30 48.30 49.01 49.01 49.26 49.26

Further known sources of error: the mesh of k-points or wave vectors.
